# Tests for magnetic moments: DyZnBi2Cl11

The nominal charges in DyZnBi2Cl11 are Dy +3, Zn +2, Bi +3 and Cl -1.

Our DFT code, spin-polarised r²SCAN+U with U in eV of Dy 3.59 (matched to HSE06), polymorph F1 (state F1-1), seeded moments: free atoms (some lines and columns)
Crystal: 60 atoms, lattice volume = 1559.713 Å³
Starting moments: Σ|m| = 20 μB on 4 of 60 sites
SCF iter   1: F=-192109.198299 eV  dr2=1.10e4  M=10.042 μB ∫|m|=10.483 μB
SCF iter   2: F=-196695.178463 eV  dr2=6.20e3  M=0.886 μB ∫|m|=1.362 μB
SCF iter  37: F=-202803.962376 eV  dr2=2.71e1  M=18.000 μB ∫|m|=20.711 μB
SCF iter  73: F=-202830.704403 eV  dr2=1.60e-6  M=20.000 μB ∫|m|=20.440 μB
SCF converged after 73 iterations
Magnetization: 20.0000 μB (288.0000 up, 268.0000 down)
Absolute magnetization: 20.4286 μB (∫|ρ↑−ρ↓|, with the PAW one-centre terms)
E sigma→0 (E₀):  -202830.704403 eV

Our DFT code, spin-polarised r²SCAN+U with U in eV of Dy 3.59 (matched to HSE06), polymorph F1 (state F1-1), seeded moments: nominal charges (some lines and columns)
Crystal: 60 atoms, lattice volume = 1559.713 Å³
Starting moments: Σ|m| = 19 μB on 4 of 60 sites
SCF iter   1: dr2=1.10e4  M=9.682 μB ∫|m|=10.041 μB
SCF iter   2: dr2=9.97e1  M=20.001 μB ∫|m|=20.872 μB
SCF iter  44: F=-202827.402309 eV  dr2=1.70e-2  M=20.000 μB ∫|m|=20.383 μB
SCF iter  86: F=-202826.935964 eV  dr2=8.70e-6  M=20.000 μB ∫|m|=20.377 μB
SCF converged after 86 iterations
Magnetization: 20.0000 μB (288.0000 up, 268.0000 down)
Absolute magnetization: 20.3724 μB (∫|ρ↑−ρ↓|, with the PAW one-centre terms)
E sigma→0 (E₀):  -202826.935964 eV

Our DFT code, spin-polarised r²SCAN+U with U in eV of Dy 3.59 (matched to HSE06), polymorph F1 (state F1-1), seeded moments: last state (some lines and columns)
Crystal: 60 atoms, lattice volume = 1559.713 Å³
Starting moments: Σ|m| = 19.69 μB on 4 of 60 sites
SCF iter   1: dr2=1.10e4  M=9.925 μB ∫|m|=10.342 μB
SCF iter   2: dr2=6.21e3  M=0.878 μB ∫|m|=1.356 μB
SCF iter  24: F=-202825.998382 eV  dr2=5.98e0  M=20.000 μB ∫|m|=20.430 μB
SCF iter  46: F=-202830.638502 eV  dr2=3.64e-6  M=20.000 μB ∫|m|=20.448 μB
SCF converged after 46 iterations
Magnetization: 20.0000 μB (288.0000 up, 268.0000 down)
Absolute magnetization: 20.4366 μB (∫|ρ↑−ρ↓|, with the PAW one-centre terms)
E sigma→0 (E₀):  -202830.638502 eV

Our DFT code, spin-polarised r²SCAN+U with U in eV of Dy 3.68 (matched to HSE06), polymorph S774, seeded moments: free atoms (some lines and columns)
Crystal: 15 atoms, lattice volume = 410.124 Å³
Starting moments: Σ|m| = 5 μB on 1 of 15 sites
SCF iter   1: F=-49854.444417 eV  dr2=8.86e2  M=2.874 μB ∫|m|=3.088 μB
SCF iter   2: F=-49608.151410 eV  dr2=1.08e3  M=1.655 μB ∫|m|=1.913 μB
SCF iter  14: F=-50707.585037 eV  dr2=8.05e-5  M=5.000 μB ∫|m|=5.089 μB
SCF iter  26: F=-50707.594524 eV  dr2=9.52e-7  M=5.000 μB ∫|m|=5.086 μB
SCF converged after 26 iterations
Magnetization: 5.0000 μB (72.0000 up, 67.0000 down)
Absolute magnetization: 5.0835 μB (∫|ρ↑−ρ↓|, with the PAW one-centre terms)
E sigma→0 (E₀):  -50707.594524 eV

Our DFT code, spin-polarised r²SCAN+U with U in eV of Dy 3.68 (matched to HSE06), polymorph S774, seeded moments: nominal charges (some lines and columns)
Crystal: 15 atoms, lattice volume = 410.124 Å³
Starting moments: Σ|m| = 4.75 μB on 1 of 15 sites
SCF iter   1: dr2=8.79e2  M=2.850 μB ∫|m|=3.058 μB
SCF iter   2: dr2=1.08e3  M=1.632 μB ∫|m|=1.865 μB
SCF iter   9: dr2=5.84e-4  M=5.000 μB ∫|m|=5.065 μB
SCF iter  16: F=-50707.597875 eV  dr2=8.40e-8  M=5.000 μB ∫|m|=5.082 μB
SCF converged after 16 iterations
Magnetization: 5.0000 μB (72.0000 up, 67.0000 down)
Absolute magnetization: 5.0791 μB (∫|ρ↑−ρ↓|, with the PAW one-centre terms)
E sigma→0 (E₀):  -50707.597875 eV

Our DFT code, spin-polarised r²SCAN+U with U in eV of Dy 3.68 (matched to HSE06), polymorph S774, seeded moments: last state (some lines and columns)
Crystal: 15 atoms, lattice volume = 410.124 Å³
Starting moments: Σ|m| = 4.91 μB on 1 of 15 sites
SCF iter   1: dr2=8.85e2  M=2.868 μB ∫|m|=3.075 μB
SCF iter   2: dr2=1.08e3  M=1.650 μB ∫|m|=1.903 μB
SCF iter  10: F=-50707.589958 eV  dr2=5.09e-3  M=5.000 μB ∫|m|=5.077 μB
SCF iter  18: F=-50707.597874 eV  dr2=1.21e-7  M=5.000 μB ∫|m|=5.082 μB
SCF converged after 18 iterations
Magnetization: 5.0000 μB (72.0000 up, 67.0000 down)
Absolute magnetization: 5.0792 μB (∫|ρ↑−ρ↓|, with the PAW one-centre terms)
E sigma→0 (E₀):  -50707.597874 eV

Our DFT code, spin-polarised r²SCAN+U with U in eV of Dy 3.63 (matched to HSE06), polymorph F2 (state F2-1), seeded moments: free atoms (some lines and columns)
Crystal: 60 atoms, lattice volume = 1566.264 Å³
Starting moments: Σ|m| = 20 μB on 4 of 60 sites
SCF iter   1: F=-186477.811759 eV  dr2=1.68e4  M=3.857 μB ∫|m|=4.851 μB
SCF iter   2: F=-198214.919897 eV  dr2=4.65e3  M=2.073 μB ∫|m|=3.137 μB
SCF iter  32: F=-202830.201640 eV  dr2=2.12e-2  M=20.000 μB ∫|m|=20.463 μB
SCF iter  63: F=-202830.217241 eV  dr2=1.24e-6  M=20.000 μB ∫|m|=20.461 μB
SCF converged after 63 iterations
Magnetization: 20.0000 μB (288.0000 up, 268.0000 down)
Absolute magnetization: 20.4500 μB (∫|ρ↑−ρ↓|, with the PAW one-centre terms)
E sigma→0 (E₀):  -202830.217241 eV

Our DFT code, spin-polarised r²SCAN+U with U in eV of Dy 3.63 (matched to HSE06), polymorph F2 (state F2-1), seeded moments: nominal charges (some lines and columns)
Crystal: 60 atoms, lattice volume = 1566.264 Å³
Starting moments: Σ|m| = 19 μB on 4 of 60 sites
SCF iter   1: dr2=1.67e4  M=3.825 μB ∫|m|=4.686 μB
SCF iter   2: dr2=4.61e3  M=2.028 μB ∫|m|=3.382 μB
SCF iter  11: F=-202458.655325 eV  dr2=3.51e2  M=15.474 μB ∫|m|=15.935 μB
SCF iter  21: F=-202830.591707 eV  dr2=3.15e-8  M=20.000 μB ∫|m|=20.424 μB
SCF converged after 21 iterations
Magnetization: 20.0000 μB (288.0000 up, 268.0000 down)
Absolute magnetization: 20.4129 μB (∫|ρ↑−ρ↓|, with the PAW one-centre terms)
E sigma→0 (E₀):  -202830.591707 eV

Our DFT code, spin-polarised r²SCAN+U with U in eV of Dy 3.63 (matched to HSE06), polymorph F2 (state F2-1), seeded moments: last state (some lines and columns)
Crystal: 60 atoms, lattice volume = 1566.264 Å³
Starting moments: Σ|m| = 19.68 μB on 4 of 60 sites
SCF iter   1: dr2=1.67e4  M=3.872 μB ∫|m|=4.757 μB
SCF iter   2: dr2=4.62e3  M=2.142 μB ∫|m|=3.422 μB
SCF iter  10: F=-202819.811098 eV  dr2=1.55e1  M=20.000 μB ∫|m|=20.794 μB
SCF iter  18: F=-202830.591700 eV  dr2=4.33e-6  M=20.000 μB ∫|m|=20.424 μB
SCF converged after 18 iterations
Magnetization: 20.0000 μB (288.0000 up, 268.0000 down)
Absolute magnetization: 20.4133 μB (∫|ρ↑−ρ↓|, with the PAW one-centre terms)
E sigma→0 (E₀):  -202830.591700 eV

Our DFT code, spin-polarised r²SCAN+U with U in eV of Dy 3.66 (matched to HSE06), polymorph S377, seeded moments: free atoms (some lines and columns)
Crystal: 60 atoms, lattice volume = 1611.809 Å³
Starting moments: Σ|m| = 20 μB on 4 of 60 sites
SCF iter   1: F=-200377.649884 eV  dr2=2.55e3  M=2.261 μB ∫|m|=5.810 μB
SCF iter   2: F=-198124.336169 eV  dr2=4.61e3  M=2.930 μB ∫|m|=4.500 μB
SCF iter  17: F=-202801.412227 eV  dr2=2.10e1  M=11.031 μB ∫|m|=15.550 μB
SCF iter  32: F=-202826.348760 eV  dr2=1.04e-7  M=12.000 μB ∫|m|=14.676 μB
SCF converged after 32 iterations
Magnetization: 12.0000 μB (284.0000 up, 272.0000 down)
Absolute magnetization: 16.0419 μB (∫|ρ↑−ρ↓|, with the PAW one-centre terms)
E sigma→0 (E₀):  -202826.348760 eV

Our DFT code, spin-polarised r²SCAN+U with U in eV of Dy 3.66 (matched to HSE06), polymorph S377, seeded moments: nominal charges (some lines and columns)
Crystal: 60 atoms, lattice volume = 1611.809 Å³
Starting moments: Σ|m| = 19 μB on 4 of 60 sites
SCF iter   1: dr2=2.53e3  M=2.106 μB ∫|m|=5.501 μB
SCF iter   2: dr2=4.62e3  M=2.845 μB ∫|m|=4.383 μB
SCF iter  17: F=-173811.624738 eV  dr2=3.53e4  M=5.161 μB ∫|m|=7.681 μB
SCF iter  32: F=-202828.085865 eV  dr2=9.65e-9  M=4.000 μB ∫|m|=16.614 μB
SCF converged after 32 iterations
Magnetization: 4.0000 μB (280.0000 up, 276.0000 down)
Absolute magnetization: 17.6463 μB (∫|ρ↑−ρ↓|, with the PAW one-centre terms)
E sigma→0 (E₀):  -202828.085865 eV

Our DFT code, spin-polarised r²SCAN+U with U in eV of Dy 3.66 (matched to HSE06), polymorph S377, seeded moments: last state (some lines and columns)
Crystal: 60 atoms, lattice volume = 1611.809 Å³
Starting moments: Σ|m| = 19.68 μB on 4 of 60 sites
SCF iter   1: dr2=2.58e3  M=2.311 μB ∫|m|=5.723 μB
SCF iter   2: dr2=4.64e3  M=2.838 μB ∫|m|=4.358 μB
SCF iter  13: F=-202829.488059 eV  dr2=1.33e0  M=20.000 μB ∫|m|=20.544 μB
SCF iter  25: F=-202830.396755 eV  dr2=1.42e-6  M=20.000 μB ∫|m|=20.443 μB
SCF converged after 25 iterations
Magnetization: 20.0000 μB (288.0000 up, 268.0000 down)
Absolute magnetization: 20.4317 μB (∫|ρ↑−ρ↓|, with the PAW one-centre terms)
E sigma→0 (E₀):  -202830.396755 eV

Our DFT code, spin-polarised r²SCAN+U with U in eV of Dy 3.69 (matched to HSE06), polymorph S70, seeded moments: free atoms (some lines and columns)
Crystal: 30 atoms, lattice volume = 775.273 Å³
Starting moments: Σ|m| = 10 μB on 2 of 30 sites
SCF iter   1: F=-97581.383651 eV  dr2=3.95e3  M=5.750 μB ∫|m|=6.023 μB
SCF iter   2: F=-94654.826631 eV  dr2=7.14e3  M=1.047 μB ∫|m|=1.438 μB
SCF iter  27: F=-101415.122526 eV  dr2=3.39e-5  M=10.000 μB ∫|m|=10.212 μB
SCF iter  53: F=-101415.124797 eV  dr2=1.03e-6  M=10.000 μB ∫|m|=10.213 μB
SCF converged after 53 iterations
Magnetization: 10.0000 μB (144.0000 up, 134.0000 down)
Absolute magnetization: 10.2063 μB (∫|ρ↑−ρ↓|, with the PAW one-centre terms)
E sigma→0 (E₀):  -101415.124797 eV

Our DFT code, spin-polarised r²SCAN+U with U in eV of Dy 3.69 (matched to HSE06), polymorph S70, seeded moments: nominal charges (some lines and columns)
Crystal: 30 atoms, lattice volume = 775.273 Å³
Starting moments: Σ|m| = 9.5 μB on 2 of 30 sites
SCF iter   1: dr2=4.00e3  M=5.329 μB ∫|m|=5.681 μB
SCF iter   2: dr2=2.28e3  M=3.364 μB ∫|m|=3.629 μB
SCF iter  19: F=-101413.865003 eV  dr2=9.96e-3  M=10.000 μB ∫|m|=10.208 μB
SCF iter  37: F=-101413.423889 eV  dr2=2.12e-6  M=10.000 μB ∫|m|=10.194 μB
SCF converged after 37 iterations
Magnetization: 10.0000 μB (144.0000 up, 134.0000 down)
Absolute magnetization: 10.1915 μB (∫|ρ↑−ρ↓|, with the PAW one-centre terms)
E sigma→0 (E₀):  -101413.423889 eV

Our DFT code, spin-polarised r²SCAN+U with U in eV of Dy 3.69 (matched to HSE06), polymorph S70, seeded moments: last state (some lines and columns)
Crystal: 30 atoms, lattice volume = 775.273 Å³
Starting moments: Σ|m| = 9.83 μB on 2 of 30 sites
SCF iter   1: dr2=3.96e3  M=5.618 μB ∫|m|=5.913 μB
SCF iter   2: dr2=7.16e3  M=1.053 μB ∫|m|=1.410 μB
SCF iter  10: F=-101415.122666 eV  dr2=3.44e-3  M=10.000 μB ∫|m|=10.211 μB
SCF iter  19: F=-101415.125398 eV  dr2=1.84e-6  M=10.000 μB ∫|m|=10.213 μB
SCF converged after 19 iterations
Magnetization: 10.0000 μB (144.0000 up, 134.0000 down)
Absolute magnetization: 10.2062 μB (∫|ρ↑−ρ↓|, with the PAW one-centre terms)
E sigma→0 (E₀):  -101415.125398 eV

Our DFT code, spin-polarised r²SCAN+U with U in eV of Dy 3.64 (matched to HSE06), polymorph S735, seeded moments: free atoms (some lines and columns)
Crystal: 30 atoms, lattice volume = 816.248 Å³
Starting moments: Σ|m| = 10 μB on 2 of 30 sites
SCF iter   1: F=-99697.607500 eV  dr2=1.78e3  M=5.711 μB ∫|m|=6.181 μB
SCF iter   2: F=-99244.514087 eV  dr2=2.14e3  M=3.469 μB ∫|m|=3.938 μB
SCF iter  10: F=-100684.179600 eV  dr2=7.56e2  M=2.076 μB ∫|m|=2.748 μB
SCF iter  19: F=-101413.499399 eV  dr2=2.45e-7  M=8.000 μB ∫|m|=8.299 μB
SCF converged after 19 iterations
Magnetization: 8.0000 μB (143.0000 up, 135.0000 down)
Absolute magnetization: 8.6045 μB (∫|ρ↑−ρ↓|, with the PAW one-centre terms)
E sigma→0 (E₀):  -101413.499399 eV

Our DFT code, spin-polarised r²SCAN+U with U in eV of Dy 3.64 (matched to HSE06), polymorph S735, seeded moments: nominal charges (some lines and columns)
Crystal: 30 atoms, lattice volume = 816.248 Å³
Starting moments: Σ|m| = 9.5 μB on 2 of 30 sites
SCF iter   1: dr2=1.78e3  M=5.631 μB ∫|m|=6.065 μB
SCF iter   2: dr2=2.14e3  M=3.328 μB ∫|m|=3.777 μB
SCF iter   9: dr2=4.77e-3  M=10.000 μB ∫|m|=10.128 μB
SCF iter  17: F=-101415.177504 eV  dr2=3.18e-7  M=10.000 μB ∫|m|=10.172 μB
SCF converged after 17 iterations
Magnetization: 10.0000 μB (144.0000 up, 134.0000 down)
Absolute magnetization: 10.1664 μB (∫|ρ↑−ρ↓|, with the PAW one-centre terms)
E sigma→0 (E₀):  -101415.177504 eV

Our DFT code, spin-polarised r²SCAN+U with U in eV of Dy 3.64 (matched to HSE06), polymorph S735, seeded moments: last state (some lines and columns)
Crystal: 30 atoms, lattice volume = 816.248 Å³
Starting moments: Σ|m| = 9.82 μB on 2 of 30 sites
SCF iter   1: dr2=1.79e3  M=5.697 μB ∫|m|=6.129 μB
SCF iter   2: dr2=2.15e3  M=3.435 μB ∫|m|=3.912 μB
SCF iter  12: F=-101414.976173 eV  dr2=2.65e-1  M=10.000 μB ∫|m|=10.205 μB
SCF iter  22: F=-101415.194528 eV  dr2=2.89e-6  M=10.000 μB ∫|m|=10.171 μB
SCF converged after 22 iterations
Magnetization: 10.0000 μB (144.0000 up, 134.0000 down)
Absolute magnetization: 10.1656 μB (∫|ρ↑−ρ↓|, with the PAW one-centre terms)
E sigma→0 (E₀):  -101415.194528 eV

Our DFT code, spin-polarised r²SCAN+U with U in eV of Dy 4.0 (a trial value), polymorph S81 (state S79), seeded moments: free atoms (some lines and columns)
Crystal: 30 atoms, lattice volume = 780.909 Å³
Starting moments: Σ|m| = 10 μB on 2 of 30 sites
SCF iter   1: F=-98941.616572 eV  dr2=2.56e3  M=5.605 μB ∫|m|=6.124 μB
SCF iter   2: F=-99156.806752 eV  dr2=2.21e3  M=3.610 μB ∫|m|=4.243 μB
SCF iter  13: F=-101413.379073 eV  dr2=2.08e-2  M=-2.000 μB ∫|m|=8.316 μB
SCF iter  24: F=-101413.591037 eV  dr2=7.36e-8  M=-2.000 μB ∫|m|=8.282 μB
SCF converged after 24 iterations
Magnetization: -2.0000 μB (138.0000 up, 140.0000 down)
Absolute magnetization: 8.6000 μB (∫|ρ↑−ρ↓|, with the PAW one-centre terms)
E sigma→0 (E₀):  -101413.591037 eV

Our DFT code, spin-polarised r²SCAN+U with U in eV of Dy 4.0 (a trial value), polymorph S81 (state S79), seeded moments: nominal charges (some lines and columns)
Crystal: 30 atoms, lattice volume = 780.909 Å³
Starting moments: Σ|m| = 9.5 μB on 2 of 30 sites
SCF iter   1: dr2=2.56e3  M=5.428 μB ∫|m|=5.960 μB
SCF iter   2: dr2=2.24e3  M=3.576 μB ∫|m|=4.158 μB
SCF iter  14: F=-101413.401637 eV  dr2=7.89e-3  M=10.000 μB ∫|m|=10.199 μB
SCF iter  26: F=-101413.395160 eV  dr2=3.51e-6  M=10.000 μB ∫|m|=10.206 μB
SCF converged after 26 iterations
Magnetization: 10.0000 μB (144.0000 up, 134.0000 down)
Absolute magnetization: 10.2035 μB (∫|ρ↑−ρ↓|, with the PAW one-centre terms)
E sigma→0 (E₀):  -101413.395160 eV

Our DFT code, spin-polarised r²SCAN+U with U in eV of Dy 4.0 (a trial value), polymorph S81 (state S79), seeded moments: last state (some lines and columns)
Crystal: 30 atoms, lattice volume = 780.909 Å³
Starting moments: Σ|m| = 7.89 μB on 2 of 30 sites
SCF iter   1: dr2=2.54e3  M=4.010 μB ∫|m|=4.494 μB
SCF iter   2: dr2=2.25e3  M=3.317 μB ∫|m|=3.710 μB
SCF iter  12: F=-101413.045820 eV  dr2=8.53e-1  M=8.000 μB ∫|m|=8.316 μB
SCF iter  22: F=-101413.590889 eV  dr2=1.33e-5  M=8.000 μB ∫|m|=8.290 μB
SCF converged after 22 iterations
Magnetization: 8.0000 μB (143.0000 up, 135.0000 down)
Absolute magnetization: 8.6063 μB (∫|ρ↑−ρ↓|, with the PAW one-centre terms)
E sigma→0 (E₀):  -101413.590889 eV

Our DFT code, spin-polarised r²SCAN+U with U in eV of Dy 3.7 (matched to HSE06), polymorph S82, seeded moments: free atoms (some lines and columns)
Crystal: 60 atoms, lattice volume = 1572.447 Å³
Starting moments: Σ|m| = 20 μB on 4 of 60 sites
SCF iter   1: F=-190402.883641 eV  dr2=1.27e4  M=3.882 μB ∫|m|=5.712 μB
SCF iter   2: F=-201323.843598 eV  dr2=1.54e3  M=20.296 μB ∫|m|=20.859 μB
SCF iter  30: F=-202829.365770 eV  dr2=1.23e0  M=20.000 μB ∫|m|=20.474 μB
SCF iter  58: F=-202830.312274 eV  dr2=1.54e-6  M=20.000 μB ∫|m|=20.476 μB
SCF converged after 58 iterations
Magnetization: 20.0000 μB (288.0000 up, 268.0000 down)
Absolute magnetization: 20.4654 μB (∫|ρ↑−ρ↓|, with the PAW one-centre terms)
E sigma→0 (E₀):  -202830.312274 eV

Our DFT code, spin-polarised r²SCAN+U with U in eV of Dy 3.7 (matched to HSE06), polymorph S82, seeded moments: nominal charges (some lines and columns)
Crystal: 60 atoms, lattice volume = 1572.447 Å³
Starting moments: Σ|m| = 19 μB on 4 of 60 sites
SCF iter   1: dr2=1.28e4  M=3.788 μB ∫|m|=5.515 μB
SCF iter   2: dr2=4.65e3  M=3.080 μB ∫|m|=3.657 μB
SCF iter  24: F=-202827.645353 eV  dr2=5.22e-2  M=20.000 μB ∫|m|=20.428 μB
SCF iter  47: F=-202826.699573 eV  dr2=1.23e-5  M=20.000 μB ∫|m|=20.387 μB
SCF converged after 47 iterations
Magnetization: 20.0000 μB (288.0000 up, 268.0000 down)
Absolute magnetization: 20.3833 μB (∫|ρ↑−ρ↓|, with the PAW one-centre terms)
E sigma→0 (E₀):  -202826.699573 eV

Our DFT code, spin-polarised r²SCAN+U with U in eV of Dy 3.7 (matched to HSE06), polymorph S82, seeded moments: last state (some lines and columns)
Crystal: 60 atoms, lattice volume = 1572.447 Å³
Starting moments: Σ|m| = 19.64 μB on 4 of 60 sites
SCF iter   1: dr2=1.27e4  M=3.906 μB ∫|m|=5.609 μB
SCF iter   2: dr2=4.52e3  M=3.566 μB ∫|m|=4.324 μB
SCF iter  20: F=-202504.487265 eV  dr2=3.20e2  M=3.167 μB ∫|m|=8.537 μB
SCF iter  39: F=-202823.472332 eV  dr2=4.51e-8  M=2.000 μB ∫|m|=8.892 μB
SCF converged after 39 iterations
Magnetization: 2.0000 μB (279.0000 up, 277.0000 down)
Absolute magnetization: 11.9908 μB (∫|ρ↑−ρ↓|, with the PAW one-centre terms)
E sigma→0 (E₀):  -202823.472332 eV

Our DFT code, spin-polarised r²SCAN+U with U in eV of Dy 3.62 (matched to HSE06), polymorph S83 (state S106), seeded moments: free atoms (some lines and columns)
Crystal: 60 atoms, lattice volume = 1564.673 Å³
Starting moments: Σ|m| = 20 μB on 4 of 60 sites
SCF iter   1: F=-199311.730116 eV  dr2=3.65e3  M=3.432 μB ∫|m|=6.441 μB
SCF iter   2: F=-194503.582018 eV  dr2=8.65e3  M=0.079 μB ∫|m|=1.164 μB
SCF iter  15: F=-202793.355404 eV  dr2=3.56e1  M=20.000 μB ∫|m|=20.326 μB
SCF iter  28: F=-202830.614168 eV  dr2=3.84e-8  M=20.000 μB ∫|m|=20.459 μB
SCF converged after 28 iterations
Magnetization: 20.0000 μB (288.0000 up, 268.0000 down)
Absolute magnetization: 20.4479 μB (∫|ρ↑−ρ↓|, with the PAW one-centre terms)
E sigma→0 (E₀):  -202830.614168 eV

Our DFT code, spin-polarised r²SCAN+U with U in eV of Dy 3.62 (matched to HSE06), polymorph S83 (state S106), seeded moments: nominal charges (some lines and columns)
Crystal: 60 atoms, lattice volume = 1564.673 Å³
Starting moments: Σ|m| = 19 μB on 4 of 60 sites
SCF iter   1: dr2=3.67e3  M=3.379 μB ∫|m|=6.168 μB
SCF iter   2: dr2=8.62e3  M=0.125 μB ∫|m|=1.050 μB
SCF iter  12: F=-202826.869717 eV  dr2=4.93e-3  M=20.000 μB ∫|m|=20.397 μB
SCF iter  23: F=-202826.864361 eV  dr2=6.67e-6  M=20.000 μB ∫|m|=20.396 μB
SCF converged after 23 iterations
Magnetization: 20.0000 μB (288.0000 up, 268.0000 down)
Absolute magnetization: 20.3911 μB (∫|ρ↑−ρ↓|, with the PAW one-centre terms)
E sigma→0 (E₀):  -202826.864361 eV

Our DFT code, spin-polarised r²SCAN+U with U in eV of Dy 3.62 (matched to HSE06), polymorph S83 (state S106), seeded moments: last state (some lines and columns)
Crystal: 60 atoms, lattice volume = 1564.673 Å³
Starting moments: Σ|m| = 19.68 μB on 4 of 60 sites
SCF iter   1: dr2=3.68e3  M=3.443 μB ∫|m|=6.342 μB
SCF iter   2: dr2=8.64e3  M=0.118 μB ∫|m|=1.077 μB
SCF iter  11: F=-202830.161965 eV  dr2=3.85e-1  M=20.000 μB ∫|m|=20.571 μB
SCF iter  20: F=-202830.636769 eV  dr2=5.51e-6  M=20.000 μB ∫|m|=20.457 μB
SCF converged after 20 iterations
Magnetization: 20.0000 μB (288.0000 up, 268.0000 down)
Absolute magnetization: 20.4459 μB (∫|ρ↑−ρ↓|, with the PAW one-centre terms)
E sigma→0 (E₀):  -202830.636769 eV

Our DFT code, spin-polarised r²SCAN+U with U in eV of Dy 3.68 (matched to HSE06), polymorph S872, seeded moments: free atoms (some lines and columns)
Crystal: 60 atoms, lattice volume = 1637.723 Å³
Starting moments: Σ|m| = 20 μB on 4 of 60 sites
SCF iter   1: F=-199428.560508 eV  dr2=3.52e3  M=11.630 μB ∫|m|=12.379 μB
SCF iter   2: F=-198404.327877 eV  dr2=4.35e3  M=5.628 μB ∫|m|=6.774 μB
SCF iter  13: F=-202830.302979 eV  dr2=2.87e-2  M=20.000 μB ∫|m|=20.357 μB
SCF iter  25: F=-202830.364835 eV  dr2=4.14e-7  M=20.000 μB ∫|m|=20.336 μB
SCF converged after 25 iterations
Magnetization: 20.0000 μB (288.0000 up, 268.0000 down)
Absolute magnetization: 20.3253 μB (∫|ρ↑−ρ↓|, with the PAW one-centre terms)
E sigma→0 (E₀):  -202830.364835 eV

Our DFT code, spin-polarised r²SCAN+U with U in eV of Dy 3.68 (matched to HSE06), polymorph S872, seeded moments: nominal charges (some lines and columns)
Crystal: 60 atoms, lattice volume = 1637.723 Å³
Starting moments: Σ|m| = 19 μB on 4 of 60 sites
SCF iter   1: dr2=3.53e3  M=11.471 μB ∫|m|=12.163 μB
SCF iter   2: dr2=4.36e3  M=5.491 μB ∫|m|=6.607 μB
SCF iter  11: F=-202826.710636 eV  dr2=8.53e-4  M=20.000 μB ∫|m|=20.237 μB
SCF iter  21: F=-202830.364948 eV  dr2=6.89e-8  M=20.000 μB ∫|m|=20.335 μB
SCF converged after 21 iterations
Magnetization: 20.0000 μB (288.0000 up, 268.0000 down)
Absolute magnetization: 20.3242 μB (∫|ρ↑−ρ↓|, with the PAW one-centre terms)
E sigma→0 (E₀):  -202830.364948 eV

Our DFT code, spin-polarised r²SCAN+U with U in eV of Dy 3.68 (matched to HSE06), polymorph S872, seeded moments: last state (some lines and columns)
Crystal: 60 atoms, lattice volume = 1637.723 Å³
Starting moments: Σ|m| = 19.64 μB on 4 of 60 sites
SCF iter   1: dr2=3.57e3  M=11.593 μB ∫|m|=12.307 μB
SCF iter   2: dr2=4.39e3  M=5.557 μB ∫|m|=6.633 μB
SCF iter  11: F=-202829.981143 eV  dr2=6.87e-1  M=20.000 μB ∫|m|=20.283 μB
SCF iter  21: F=-202830.389154 eV  dr2=3.40e-6  M=20.000 μB ∫|m|=20.329 μB
SCF converged after 21 iterations
Magnetization: 20.0000 μB (288.0000 up, 268.0000 down)
Absolute magnetization: 20.3187 μB (∫|ρ↑−ρ↓|, with the PAW one-centre terms)
E sigma→0 (E₀):  -202830.389154 eV

Our DFT code, spin-polarised r²SCAN+U with U in eV of Dy 3.62 (matched to HSE06), polymorph S94 (state S93), seeded moments: free atoms (some lines and columns)
Crystal: 60 atoms, lattice volume = 1561.094 Å³
Starting moments: Σ|m| = 20 μB on 4 of 60 sites
SCF iter   1: F=-187209.589306 eV  dr2=1.60e4  M=5.029 μB ∫|m|=6.034 μB
SCF iter   2: F=-198565.784839 eV  dr2=4.26e3  M=4.655 μB ∫|m|=5.012 μB
SCF iter  13: F=-200310.981215 eV  dr2=2.48e3  M=4.990 μB ∫|m|=6.483 μB
SCF iter  25: F=-202828.296389 eV  dr2=2.43e-6  M=14.000 μB ∫|m|=16.576 μB
SCF converged after 25 iterations
Magnetization: 14.0000 μB (285.0000 up, 271.0000 down)
Absolute magnetization: 17.6069 μB (∫|ρ↑−ρ↓|, with the PAW one-centre terms)
E sigma→0 (E₀):  -202828.296389 eV

Our DFT code, spin-polarised r²SCAN+U with U in eV of Dy 3.62 (matched to HSE06), polymorph S94 (state S93), seeded moments: nominal charges (some lines and columns)
Crystal: 60 atoms, lattice volume = 1561.094 Å³
Starting moments: Σ|m| = 19 μB on 4 of 60 sites
SCF iter   1: dr2=1.63e4  M=4.385 μB ∫|m|=5.516 μB
SCF iter   2: dr2=4.43e3  M=3.872 μB ∫|m|=4.112 μB
SCF iter  37: F=-202830.058850 eV  dr2=8.46e-4  M=20.000 μB ∫|m|=20.415 μB
SCF iter  72: F=-202829.948577 eV  dr2=2.09e-6  M=20.000 μB ∫|m|=20.418 μB
SCF converged after 72 iterations
Magnetization: 20.0000 μB (288.0000 up, 268.0000 down)
Absolute magnetization: 20.4063 μB (∫|ρ↑−ρ↓|, with the PAW one-centre terms)
E sigma→0 (E₀):  -202829.948577 eV

Our DFT code, spin-polarised r²SCAN+U with U in eV of Dy 3.62 (matched to HSE06), polymorph S94 (state S93), seeded moments: last state (some lines and columns)
Crystal: 60 atoms, lattice volume = 1561.094 Å³
Starting moments: Σ|m| = 19.68 μB on 4 of 60 sites
SCF iter   1: dr2=1.63e4  M=4.608 μB ∫|m|=5.739 μB
SCF iter   2: dr2=4.35e3  M=4.515 μB ∫|m|=4.697 μB
SCF iter  14: F=-202829.762625 eV  dr2=9.43e-1  M=20.000 μB ∫|m|=20.356 μB
SCF iter  26: F=-202830.582259 eV  dr2=1.68e-6  M=20.000 μB ∫|m|=20.442 μB
SCF converged after 26 iterations
Magnetization: 20.0000 μB (288.0000 up, 268.0000 down)
Absolute magnetization: 20.4310 μB (∫|ρ↑−ρ↓|, with the PAW one-centre terms)
E sigma→0 (E₀):  -202830.582259 eV
